# Thermoelectric transport: MgCu2Se3O8, polymorph S4

The nominal charges in MgCu2Se3O8 are Mg +2, Cu +1, Se +4 and O -2.

Seebeck coefficient from the bands alone at 300 K, by net doping, for S4 with a gap of 3.88 eV, in μV/K (VASP, r²SCAN without spin–orbit coupling; BoltzTraP2; ± is the largest change with a tenth of the k-points left out)
| State | Carriers | 10¹⁸ per cm³ | 10¹⁹ | 10²⁰ | 10¹⁹, with the rate following the density of states |
| --- | --- | --- | --- | --- | --- |
| S4 | electrons (too heavy for band transport) | −633 | −435 ± 4 | −239 | −389 |

Flat bands
The holes of S4 have a mass over 30, so a band's Seebeck coefficient doesn't apply to them.

No power factor or zT
Neither is given for holes and electrons, since their scattering wasn't calculated.
